# A comparison of methods: LiErAlPbBr9 (part 2 of 2)

The nominal charges in LiErAlPbBr9 are Li +1, Er +3, Al +3, Pb +2 and Br -1.

VASP's OUTCAR for polymorph S16, relaxed in r2SCAN+D3(BJ)
  FREE ENERGIE OF THE ION-ELECTRON SYSTEM (eV)
  ---------------------------------------------------
  free  energy   TOTEN  =      -483.94699506 eV
  energy  without entropy=     -483.94699506  energy(sigma->0) =     -483.94699506
 Edisp (eV)   -2.78285
  in kB      -0.37179    -0.12055    -0.09403     0.00791    -0.01206    -0.03254
  external pressure =       -0.20 kB  Pullay stress =        0.00 kB
 VOLUME and BASIS-vectors are now :
 -----------------------------------------------------------------------------
  energy-cutoff  :      600.00
  volume of cell :      835.91
      direct lattice vectors                 reciprocal lattice vectors
     7.837756780  0.003801123  0.003870646     0.127568865  0.004113465  0.033748138
    -0.328429357 10.110295998  0.009156293    -0.000052573  0.098898911  0.009334126
    -2.757875325 -0.996835001 10.546343990    -0.000046774 -0.000087373  0.094799099
  length of vectors
     7.837758657 10.115633191 10.946457321     0.132021486  0.099338428  0.094799151

VASP's OUTCAR for polymorph S16, relaxed in r2SCAN+D4
  FREE ENERGIE OF THE ION-ELECTRON SYSTEM (eV)
  ---------------------------------------------------
  free  energy   TOTEN  =      -483.24174288 eV
  energy  without entropy=     -483.24174288  energy(sigma->0) =     -483.24174288
  Edisp (eV):   -2.04304
  in kB      -0.37807    -0.16364    -0.07442     0.02745     0.00087    -0.03848
  external pressure =       -0.21 kB  Pullay stress =        0.00 kB
 VOLUME and BASIS-vectors are now :
 -----------------------------------------------------------------------------
  energy-cutoff  :      600.00
  volume of cell :      848.40
      direct lattice vectors                 reciprocal lattice vectors
     7.891783362  0.014847752  0.021200829     0.126617201  0.003908416  0.033321750
    -0.316470333 10.146519380  0.012417493    -0.000210256  0.098538079  0.009255642
    -2.755003361 -1.000205873 10.585879636    -0.000253335 -0.000123415  0.094387869
  length of vectors
     7.891825807 10.151461136 10.984138700     0.130986756  0.098972037  0.094388290

VASP's OUTCAR for polymorph S16, relaxed in r2SCAN+rVV10
  FREE ENERGIE OF THE ION-ELECTRON SYSTEM (eV)
  ---------------------------------------------------
  free  energy   TOTEN  =      -475.26808577 eV
  energy  without entropy=     -475.26808577  energy(sigma->0) =     -475.26808577
  in kB      -0.37216    -0.09208    -0.01852     0.05790    -0.03414    -0.08770
  external pressure =       -0.16 kB  Pullay stress =        0.00 kB
 VOLUME and BASIS-vectors are now :
 -----------------------------------------------------------------------------
  energy-cutoff  :      600.00
  volume of cell :      830.63
      direct lattice vectors                 reciprocal lattice vectors
     7.819049649  0.004450997 -0.009974841     0.127933318  0.004342766  0.033713931
    -0.338305118 10.091045461 -0.016092821    -0.000044577  0.099111068  0.009282305
    -2.742011744 -0.987637793 10.532255572     0.000121094  0.000155550  0.094992536
  length of vectors
     7.819057279 10.096727580 10.928058577     0.132372288  0.099544799  0.094992741

VASP's OUTCAR for polymorph S43, relaxed in r2SCAN+D3(BJ)
  FREE ENERGIE OF THE ION-ELECTRON SYSTEM (eV)
  ---------------------------------------------------
  free  energy   TOTEN  =      -967.71618464 eV
  energy  without entropy=     -967.71618464  energy(sigma->0) =     -967.71618464
 Edisp (eV)   -5.42866
  in kB      -0.22331    -0.22934    -0.29687    -0.01584    -0.04789     0.00166
  external pressure =       -0.25 kB  Pullay stress =        0.00 kB
 VOLUME and BASIS-vectors are now :
 -----------------------------------------------------------------------------
  energy-cutoff  :      600.00
  volume of cell :     1711.54
      direct lattice vectors                 reciprocal lattice vectors
     9.988083992  0.010003484 -0.013714890     0.100117035 -0.000279163 -0.001854508
     0.029408250 10.590150539 -0.006532363    -0.000130274  0.094411681 -0.026011261
     0.312097225  4.457559945 16.177803383     0.000084823  0.000037885  0.061801014
  length of vectors
     9.988098417 10.590193387 16.783580298     0.100134599  0.097929404  0.061801084

VASP's OUTCAR for polymorph S43, relaxed in r2SCAN+D4
  FREE ENERGIE OF THE ION-ELECTRON SYSTEM (eV)
  ---------------------------------------------------
  free  energy   TOTEN  =      -966.34895328 eV
  energy  without entropy=     -966.34895328  energy(sigma->0) =     -966.34895328
  Edisp (eV):   -3.98897
  in kB      -0.24941    -0.24416    -0.30754    -0.03177    -0.06934    -0.02546
  external pressure =       -0.27 kB  Pullay stress =        0.00 kB
 VOLUME and BASIS-vectors are now :
 -----------------------------------------------------------------------------
  energy-cutoff  :      600.00
  volume of cell :     1738.39
      direct lattice vectors                 reciprocal lattice vectors
    10.031708257  0.015158843 -0.033445025     0.099678926 -0.000330506 -0.001647754
     0.034963325 10.638944378 -0.018890831    -0.000227755  0.093949346 -0.025731928
     0.283897181  4.459514333 16.279534082     0.000204518  0.000108340  0.061393575
  length of vectors
    10.031775462 10.639018600 16.881679290     0.099693092  0.097409771  0.061394011

VASP's OUTCAR for polymorph S43, relaxed in r2SCAN+rVV10
  FREE ENERGIE OF THE ION-ELECTRON SYSTEM (eV)
  ---------------------------------------------------
  free  energy   TOTEN  =      -950.33962781 eV
  energy  without entropy=     -950.33962781  energy(sigma->0) =     -950.33962781
  in kB       0.05623     0.07618    -0.12351     0.00151     0.01951     0.02964
  external pressure =        0.00 kB  Pullay stress =        0.00 kB
 VOLUME and BASIS-vectors are now :
 -----------------------------------------------------------------------------
  energy-cutoff  :      600.00
  volume of cell :     1693.54
      direct lattice vectors                 reciprocal lattice vectors
     9.950192175 -0.005103441  0.018259298     0.100503785 -0.000230700 -0.001815695
     0.024145071 10.563294339 -0.005661971     0.000096683  0.094653156 -0.026230832
     0.301301889  4.464373172 16.110664780    -0.000113874  0.000033527  0.062063524
  length of vectors
     9.950210237 10.563323451 16.720494320     0.100520450  0.098220598  0.062063638

VASP's OUTCAR for PbBr2, relaxed in r2SCAN+D3(BJ)
  FREE ENERGIE OF THE ION-ELECTRON SYSTEM (eV)
  ---------------------------------------------------
  free  energy   TOTEN  =      -344.68718529 eV
  energy  without entropy=     -344.68718529  energy(sigma->0) =     -344.68718529
 Edisp (eV)   -1.65528
  in kB      -0.46997    -0.48302    -0.31072    -0.00000     0.00000     0.00000
  external pressure =       -0.42 kB  Pullay stress =        0.00 kB
 VOLUME and BASIS-vectors are now :
 -----------------------------------------------------------------------------
  energy-cutoff  :      600.00
  volume of cell :      365.87
      direct lattice vectors                 reciprocal lattice vectors
     0.000000000 -4.732533917  0.000000000    -0.000000000 -0.211303293 -0.000000000
    -8.036371172  0.000000000  0.000000000    -0.124434272 -0.000000000 -0.000000000
     0.000000000  0.000000000 -9.620086567    -0.000000000 -0.000000000 -0.103949169
  length of vectors
     4.732533917  8.036371172  9.620086567     0.211303293  0.124434272  0.103949169

VASP's OUTCAR for PbBr2, relaxed in r2SCAN+D4
  FREE ENERGIE OF THE ION-ELECTRON SYSTEM (eV)
  ---------------------------------------------------
  free  energy   TOTEN  =      -344.36538092 eV
  energy  without entropy=     -344.36538092  energy(sigma->0) =     -344.36538092
  Edisp (eV):   -1.32192
  in kB      -0.45813    -0.49907    -0.27051     0.00000     0.00000     0.00000
  external pressure =       -0.41 kB  Pullay stress =        0.00 kB
 VOLUME and BASIS-vectors are now :
 -----------------------------------------------------------------------------
  energy-cutoff  :      600.00
  volume of cell :      368.79
      direct lattice vectors                 reciprocal lattice vectors
     0.000000000 -4.737657616  0.000000000     0.000000000 -0.211074772  0.000000000
    -8.062145419  0.000000000  0.000000000    -0.124036463  0.000000000  0.000000000
     0.000000000  0.000000000 -9.655231843     0.000000000  0.000000000 -0.103570791
  length of vectors
     4.737657616  8.062145419  9.655231843     0.211074772  0.124036463  0.103570791

VASP's OUTCAR for ErBr3, relaxed in r2SCAN+D3(BJ)
  FREE ENERGIE OF THE ION-ELECTRON SYSTEM (eV)
  ---------------------------------------------------
  free  energy   TOTEN  =      -165.47283142 eV
  energy  without entropy=     -165.47283142  energy(sigma->0) =     -165.47283142
 Edisp (eV)   -0.89217
  in kB      -0.07874    -0.09062    -0.05694     0.00000     0.00000    -0.00083
  external pressure =       -0.08 kB  Pullay stress =        0.00 kB
 VOLUME and BASIS-vectors are now :
 -----------------------------------------------------------------------------
  energy-cutoff  :      600.00
  volume of cell :      271.54
      direct lattice vectors                 reciprocal lattice vectors
    -2.323979160  0.000000000  6.398768407    -0.000032914 -0.000000000  0.156268120
     3.504004119 -6.054874154  0.000738034     0.142682981 -0.082578099  0.051821265
     3.504004119  6.054874154  0.000738034     0.142682981  0.082578099  0.051821265
  length of vectors
     6.807724749  6.995680555  6.995680555     0.156268123  0.172809199  0.172809199

VASP's OUTCAR for ErBr3, relaxed in r2SCAN+D4
  FREE ENERGIE OF THE ION-ELECTRON SYSTEM (eV)
  ---------------------------------------------------
  free  energy   TOTEN  =      -165.22056033 eV
  energy  without entropy=     -165.22056033  energy(sigma->0) =     -165.22056033
  Edisp (eV):   -0.62702
  in kB      -0.00503    -0.00814     0.14725     0.00000     0.00000     0.01337
  external pressure =        0.04 kB  Pullay stress =        0.00 kB
 VOLUME and BASIS-vectors are now :
 -----------------------------------------------------------------------------
  energy-cutoff  :      600.00
  volume of cell :      276.07
      direct lattice vectors                 reciprocal lattice vectors
    -2.329969342  0.000000000  6.455338717    -0.000104997 -0.000000000  0.154872642
     3.517548871 -6.077522318  0.002384758     0.142109662 -0.082270368  0.051292607
     3.517548871  6.077522318  0.002384758     0.142109662  0.082270368  0.051292607
  length of vectors
     6.862955273  7.022067592  7.022067592     0.154872677  0.172030523  0.172030523

VASP's OUTCAR for ErBr3, relaxed in r2SCAN+rVV10
  FREE ENERGIE OF THE ION-ELECTRON SYSTEM (eV)
  ---------------------------------------------------
  free  energy   TOTEN  =      -162.73144516 eV
  energy  without entropy=     -162.73144516  energy(sigma->0) =     -162.73144516
  in kB      -0.08264    -0.09204    -0.06189     0.00000     0.00000    -0.00179
  external pressure =       -0.08 kB  Pullay stress =        0.00 kB
 VOLUME and BASIS-vectors are now :
 -----------------------------------------------------------------------------
  energy-cutoff  :      600.00
  volume of cell :      268.68
      direct lattice vectors                 reciprocal lattice vectors
    -2.318268624  0.000000000  6.361760672    -0.000030807 -0.000000000  0.157177963
     3.495253641 -6.041167254  0.000685065     0.143040918 -0.082765462  0.052125078
     3.495253641  6.041167254  0.000685065     0.143040918  0.082765462  0.052125078
  length of vectors
     6.770994628  6.979434094  6.979434094     0.157177966  0.173285458  0.173285458

VASP's OUTCAR for LiAlBr4, relaxed in r2SCAN+D3(BJ)
  FREE ENERGIE OF THE ION-ELECTRON SYSTEM (eV)
  ---------------------------------------------------
  free  energy   TOTEN  =      -293.33892106 eV
  energy  without entropy=     -293.33892106  energy(sigma->0) =     -293.33892106
 Edisp (eV)   -2.45897
  in kB      -0.22860    -0.25193    -0.19554     0.00000     0.00000     0.03228
  external pressure =       -0.23 kB  Pullay stress =        0.00 kB
 VOLUME and BASIS-vectors are now :
 -----------------------------------------------------------------------------
  energy-cutoff  :      600.00
  volume of cell :      675.28
      direct lattice vectors                 reciprocal lattice vectors
     0.000000000 -6.784261669  0.000000000     0.000000000 -0.147399975  0.000000000
    -7.379811895  0.000000000  0.003062667    -0.135507671  0.000000000 -0.006896522
     0.686455120  0.000000000-13.487949433    -0.000030769  0.000000000 -0.074141820
  length of vectors
     6.784261669  7.379812530 13.505406345     0.147399975  0.135683053  0.074141827

VASP's OUTCAR for LiAlBr4, relaxed in r2SCAN+D4
  FREE ENERGIE OF THE ION-ELECTRON SYSTEM (eV)
  ---------------------------------------------------
  free  energy   TOTEN  =      -292.66834655 eV
  energy  without entropy=     -292.66834655  energy(sigma->0) =     -292.66834655
  Edisp (eV):   -1.75523
  in kB      -0.32103    -0.18445    -0.28285     0.00000     0.00000     0.06832
  external pressure =       -0.26 kB  Pullay stress =        0.00 kB
 VOLUME and BASIS-vectors are now :
 -----------------------------------------------------------------------------
  energy-cutoff  :      600.00
  volume of cell :      686.40
      direct lattice vectors                 reciprocal lattice vectors
    -0.000000000 -6.841423150 -0.000000000     0.000000000 -0.146168418  0.000000000
    -7.402560244 -0.000000000  0.003370694    -0.135091525  0.000000000 -0.006868542
     0.689116606  0.000000000-13.553649709    -0.000033596  0.000000000 -0.073782573
  length of vectors
     6.841423150  7.402561012 13.571156994     0.146168418  0.135266023  0.073782581

VASP's OUTCAR for LiBr, relaxed in r2SCAN+D3(BJ)
  FREE ENERGIE OF THE ION-ELECTRON SYSTEM (eV)
  ---------------------------------------------------
  free  energy   TOTEN  =       -21.12540904 eV
  energy  without entropy=      -21.12540904  energy(sigma->0) =      -21.12540904
 Edisp (eV)   -0.23410
  in kB      -0.58442    -0.58442    -0.58442    -0.00000     0.00000    -0.00000
  external pressure =       -0.58 kB  Pullay stress =        0.00 kB
 VOLUME and BASIS-vectors are now :
 -----------------------------------------------------------------------------
  energy-cutoff  :      600.00
  volume of cell :       39.93
      direct lattice vectors                 reciprocal lattice vectors
    -0.000000000  2.712906943  2.712906943    -0.184304147  0.184304147  0.184304147
     2.712906943 -0.000000000  2.712906943     0.184304147 -0.184304147  0.184304147
     2.712906943  2.712906943 -0.000000000     0.184304147  0.184304147 -0.184304147
  length of vectors
     3.836629792  3.836629792  3.836629792     0.319224147  0.319224147  0.319224147

VASP's OUTCAR for LiBr, relaxed in r2SCAN+D4
  FREE ENERGIE OF THE ION-ELECTRON SYSTEM (eV)
  ---------------------------------------------------
  free  energy   TOTEN  =       -21.00332203 eV
  energy  without entropy=      -21.00332203  energy(sigma->0) =      -21.00332203
  Edisp (eV):   -0.10926
  in kB      -0.41139    -0.41139    -0.41139     0.00000     0.00000     0.00000
  external pressure =       -0.41 kB  Pullay stress =        0.00 kB
 VOLUME and BASIS-vectors are now :
 -----------------------------------------------------------------------------
  energy-cutoff  :      600.00
  volume of cell :       40.62
      direct lattice vectors                 reciprocal lattice vectors
     0.000000000  2.728334860  2.728334860    -0.183261962  0.183261962  0.183261962
     2.728334860 -0.000000000  2.728334860     0.183261962 -0.183261962  0.183261962
     2.728334860  2.728334860 -0.000000000     0.183261962  0.183261962 -0.183261962
  length of vectors
     3.858448161  3.858448161  3.858448161     0.317419030  0.317419030  0.317419030

VASP's OUTCAR for LiBr, relaxed in r2SCAN+rVV10
  FREE ENERGIE OF THE ION-ELECTRON SYSTEM (eV)
  ---------------------------------------------------
  free  energy   TOTEN  =       -20.6183591440 eV
  energy  without entropy=      -20.6183591440  energy(sigma->0) =      -20.61835914
  in kB       -0.3465945     -0.3465945     -0.3465945     -0.0000000      0.0000000      0.0000000
  external PRESSURE =      -0.3465945 kB  Pullay stress =       0.0000000 kB
 VOLUME and BASIS-vectors are now :
 -----------------------------------------------------------------------------
  energy-cutoff  :      600.00
  volume of cell :       40.37
      direct lattice vectors                 reciprocal lattice vectors
     0.000000000  2.722811867  2.722811867    -0.183633694  0.183633694  0.183633694
     2.722811867  0.000000000  2.722811867     0.183633694 -0.183633694  0.183633694
     2.722811867  2.722811867 -0.000000000     0.183633694  0.183633694 -0.183633694
  length of vectors
     3.850637470  3.850637470  3.850637470     0.318062887  0.318062887  0.318062887

VASP's OUTCAR for Al2Br6 gas, relaxed in r2SCAN+D3(BJ)
  FREE ENERGIE OF THE ION-ELECTRON SYSTEM (eV)
  ---------------------------------------------------
  free  energy   TOTEN  =      -102.93295043 eV
  energy  without entropy=     -102.93295043  energy(sigma->0) =     -102.93295043
 Edisp (eV)   -0.16833
  in kB      -0.00912    -0.00873    -0.00829     0.00051     0.00062     0.00014
  external pressure =       -0.01 kB  Pullay stress =        0.00 kB
 VOLUME and BASIS-vectors are now :
 -----------------------------------------------------------------------------
  energy-cutoff  :      600.00
  volume of cell :     4230.07
      direct lattice vectors                 reciprocal lattice vectors
    14.921170000  0.000000000  0.000000000     0.067018873 -0.000000000 -0.000000000
     0.000000000 16.730410000  0.000000000     0.000000000  0.059771398 -0.000000000
     0.000000000  0.000000000 16.944860000     0.000000000 -0.000000000  0.059014946
  length of vectors
    14.921170000 16.730410000 16.944860000     0.067018873  0.059771398  0.059014946

VASP's OUTCAR for Al2Br6 gas, relaxed in r2SCAN+D4
  FREE ENERGIE OF THE ION-ELECTRON SYSTEM (eV)
  ---------------------------------------------------
  free  energy   TOTEN  =      -102.90563362 eV
  energy  without entropy=     -102.90563362  energy(sigma->0) =     -102.90563362
  Edisp (eV):   -0.14099
  in kB      -0.00877    -0.00854    -0.00785     0.00049     0.00071     0.00010
  external pressure =       -0.01 kB  Pullay stress =        0.00 kB
 VOLUME and BASIS-vectors are now :
 -----------------------------------------------------------------------------
  energy-cutoff  :      600.00
  volume of cell :     4230.07
      direct lattice vectors                 reciprocal lattice vectors
    14.921170000 -0.000000000  0.000000000     0.067018873 -0.000000000 -0.000000000
     0.000000000 16.730410000  0.000000000     0.000000000  0.059771398 -0.000000000
     0.000000000  0.000000000 16.944860000    -0.000000000 -0.000000000  0.059014946
  length of vectors
    14.921170000 16.730410000 16.944860000     0.067018873  0.059771398  0.059014946

VASP's OUTCAR for Al2Br6 gas, relaxed in r2SCAN+rVV10
  FREE ENERGIE OF THE ION-ELECTRON SYSTEM (eV)
  ---------------------------------------------------
  free  energy   TOTEN  =      -100.6063704124 eV
  energy  without entropy=     -100.6063704124  energy(sigma->0) =     -100.60637041
  in kB       -0.0090521     -0.0013457     -0.0021719      0.0048969      0.0033397     -0.0012613
  external PRESSURE =      -0.0041899 kB  Pullay stress =       0.0000000 kB
 VOLUME and BASIS-vectors are now :
 -----------------------------------------------------------------------------
  energy-cutoff  :      600.00
  volume of cell :     4230.07
      direct lattice vectors                 reciprocal lattice vectors
    14.921170000  0.000000000  0.000000000     0.067018873 -0.000000000 -0.000000000
     0.000000000 16.730410000  0.000000000     0.000000000  0.059771398 -0.000000000
     0.000000000  0.000000000 16.944860000     0.000000000 -0.000000000  0.059014946
  length of vectors
    14.921170000 16.730410000 16.944860000     0.067018873  0.059771398  0.059014946

VASP's OUTCAR for AlBr3 gas, relaxed in r2SCAN+D3(BJ)
  FREE ENERGIE OF THE ION-ELECTRON SYSTEM (eV)
  ---------------------------------------------------
  free  energy   TOTEN  =       -50.83656327 eV
  energy  without entropy=      -50.83656327  energy(sigma->0) =      -50.83656327
 Edisp (eV)   -0.04307
  in kB      -0.00746    -0.00807    -0.00781    -0.00000     0.00002    -0.00002
  external pressure =       -0.01 kB  Pullay stress =        0.00 kB
 VOLUME and BASIS-vectors are now :
 -----------------------------------------------------------------------------
  energy-cutoff  :      600.00
  volume of cell :     2858.23
      direct lattice vectors                 reciprocal lattice vectors
    13.814900000 -0.000000000 -0.000000000     0.072385613 -0.000000000 -0.000000000
     0.000000000 14.354310000 -0.000000000     0.000000000  0.069665487  0.000000000
     0.000000000 -0.000000000 14.413420000     0.000000000  0.000000000  0.069379786
  length of vectors
    13.814900000 14.354310000 14.413420000     0.072385613  0.069665487  0.069379786

VASP's OUTCAR for AlBr3 gas, relaxed in r2SCAN+D4
  FREE ENERGIE OF THE ION-ELECTRON SYSTEM (eV)
  ---------------------------------------------------
  free  energy   TOTEN  =       -50.82970302 eV
  energy  without entropy=      -50.82970302  energy(sigma->0) =      -50.82970302
  Edisp (eV):   -0.03621
  in kB      -0.00733    -0.00815    -0.00779     0.00001     0.00003    -0.00006
  external pressure =       -0.01 kB  Pullay stress =        0.00 kB
 VOLUME and BASIS-vectors are now :
 -----------------------------------------------------------------------------
  energy-cutoff  :      600.00
  volume of cell :     2858.23
      direct lattice vectors                 reciprocal lattice vectors
    13.814900000 -0.000000000 -0.000000000     0.072385613 -0.000000000 -0.000000000
     0.000000000 14.354310000 -0.000000000     0.000000000  0.069665487  0.000000000
     0.000000000 -0.000000000 14.413420000     0.000000000  0.000000000  0.069379786
  length of vectors
    13.814900000 14.354310000 14.413420000     0.072385613  0.069665487  0.069379786

VASP's OUTCAR for AlBr3 gas, relaxed in r2SCAN+rVV10
  FREE ENERGIE OF THE ION-ELECTRON SYSTEM (eV)
  ---------------------------------------------------
  free  energy   TOTEN  =       -49.6619653866 eV
  energy  without entropy=      -49.6619653866  energy(sigma->0) =      -49.66196539
  in kB       -0.0066739     -0.0070834     -0.0065516      0.0003124     -0.0000864     -0.0008060
  external PRESSURE =      -0.0067696 kB  Pullay stress =       0.0000000 kB
 VOLUME and BASIS-vectors are now :
 -----------------------------------------------------------------------------
  energy-cutoff  :      600.00
  volume of cell :     2858.23
      direct lattice vectors                 reciprocal lattice vectors
    13.814900000  0.000000000  0.000000000     0.072385613 -0.000000000 -0.000000000
     0.000000000 14.354310000 -0.000000000     0.000000000  0.069665487  0.000000000
     0.000000000 -0.000000000 14.413420000     0.000000000  0.000000000  0.069379786
  length of vectors
    13.814900000 14.354310000 14.413420000     0.072385613  0.069665487  0.069379786
